# Phonons of V5Se8 in DFT: VXe2Se3N

Calculated with VASP (r²SCAN+rVV10) and phonopy.

## The displacements

| Run | Atom | Displacement (Å) | Energy above the undisplaced cell (meV) | Restoring force over displacement (eV/Å²) | Electronic steps |
| --- | --- | --- | --- | --- | --- |
| 1 | V 1 | −0.0104 −0.0131 0.0110 | 1.59 | 7.926 | 28 |
| 2 | V 1 | 0.0107 −0.0129 0.0109 | 1.62 | 8.057 | 28 |
| 3 | V 5 | −0.0104 −0.0131 0.0110 | 2.00 | 9.620 | 28 |
| 4 | V 5 | 0.0107 −0.0129 0.0109 | 2.09 | 10.644 | 28 |
| 5 | V 13 | −0.0104 −0.0131 0.0110 | 2.31 | 9.826 | 29 |
| 6 | V 13 | 0.0107 −0.0129 0.0109 | 2.30 | 9.834 | 29 |
| 7 | Se 21 | −0.0104 −0.0131 0.0110 | 1.54 | 7.918 | 29 |
| 8 | Se 21 | 0.0104 −0.0131 −0.0110 | 1.57 | 7.905 | 29 |
| 9 | Se 21 | 0.0107 −0.0129 0.0109 | 1.72 | 9.207 | 29 |
| 10 | Se 37 | −0.0104 −0.0131 0.0110 | 1.88 | 8.739 | 29 |
| 11 | Se 37 | 0.0107 −0.0129 0.0109 | 1.42 | 6.642 | 28 |
| 12 | Se 45 | −0.0104 −0.0131 0.0110 | 1.47 | 7.855 | 28 |
| 13 | Se 45 | 0.0107 −0.0129 0.0109 | 1.89 | 8.448 | 28 |
| 14 | V 5 | 0.0104 0.0131 −0.0110 | 1.88 | 9.511 | 29 |
| 15 | V 5 | −0.0107 0.0129 −0.0109 | 2.18 | 10.455 | 28 |
| 16 | V 13 | 0.0104 0.0131 −0.0110 | 1.74 | 10.192 | 28 |
| 17 | V 13 | −0.0107 0.0129 −0.0109 | 1.70 | 9.910 | 28 |
| 18 | Se 21 | 0.0104 0.0131 −0.0110 | 1.71 | 8.219 | 28 |
| 19 | Se 21 | −0.0104 0.0131 0.0110 | 1.53 | 7.530 | 28 |
| 20 | Se 21 | −0.0107 0.0129 −0.0109 | 1.92 | 8.872 | 28 |
| 21 | Se 37 | 0.0104 0.0131 −0.0110 | 1.60 | 8.579 | 28 |
| 22 | Se 37 | −0.0107 0.0129 −0.0109 | 1.29 | 6.808 | 29 |
| 23 | Se 45 | 0.0104 0.0131 −0.0110 | 1.60 | 7.430 | 28 |
| 24 | Se 45 | −0.0107 0.0129 −0.0109 | 1.57 | 8.758 | 28 |
| 25 | V 1 | 0.0104 0.0131 −0.0110 | 1.59 | 7.924 | 28 |
| 26 | V 1 | −0.0107 0.0129 −0.0109 | 1.62 | 8.063 | 28 |

## The run that the report quotes

```
DAV:  22    -0.820700839196E+03   -0.20480E-03   -0.11915E-03 28944   0.907E-02    0.401E-02
DAV:  23    -0.820700912442E+03   -0.73246E-04   -0.52541E-04 25408   0.604E-02    0.265E-02
DAV:  24    -0.820700954981E+03   -0.42540E-04   -0.24849E-04 22392   0.406E-02    0.181E-02
DAV:  25    -0.820700976974E+03   -0.21993E-04   -0.13148E-04 22064   0.314E-02    0.138E-02
DAV:  26    -0.820700986085E+03   -0.91111E-05   -0.59598E-05 15920   0.255E-02    0.781E-03
DAV:  27    -0.820700989366E+03   -0.32804E-05   -0.29005E-05 15408   0.185E-02    0.476E-03
DAV:  28    -0.820700990672E+03   -0.13062E-05   -0.14126E-05 14632   0.156E-02
   1 F= -.82070099E+03 E0= -.82069362E+03  d E =-.147482E-01  mag=    36.0028
```

```
  FREE ENERGIE OF THE ION-ELECTRON SYSTEM (eV)
  ---------------------------------------------------
  free  energy   TOTEN  =      -820.70099067 eV

  energy  without entropy=     -820.68624250  energy(sigma->0) =     -820.69361658
 POSITION                                       TOTAL-FORCE (eV/Angst)
 -----------------------------------------------------------------------------------
      2.99577    -10.88575      3.05297        -0.000426      0.000321     -0.000706
      2.86971     -7.25717     -3.03852        -0.000827      0.000206      0.000883
      2.99577     -3.62858      3.05297        -0.001518     -0.001030     -0.000746
     -2.86971     -7.25717      3.03852         0.001278     -0.000124     -0.000752
      6.07472    -10.88575      3.33480        -0.076873      0.005456     -0.070441
      0.20923    -14.51433      3.32035        -0.000851      0.001348     -0.005464
      6.07472    -18.14292      3.33480         0.000039      0.000027     -0.005938
      0.20923     -7.25716      3.32035        -0.000279     -0.000156     -0.005857
      5.78232    -14.51434      2.78559        -0.000821     -0.000738      0.005250
     -0.08317     -3.62859      2.77114         0.000077      0.001032      0.004869
      5.78232     -7.25717      2.78559        -0.000784      0.000230      0.005611
     -0.08317    -10.88576      2.77114         0.001023     -0.000608      0.005517
      0.12606     -8.82298      6.09149         0.000153      0.013332      0.000404
      0.00000     -5.19440     -0.00000        -0.005193      0.011357      0.001279
      5.86549     -8.82298      0.01445        -0.000289      0.013225     -0.000021
      0.00000    -12.45157     -0.00000         0.000012      0.013674      0.000221
      5.86549    -12.94852      0.01445        -0.000733     -0.013092     -0.000030
     -0.00000     -2.06277      0.00000        -0.052571      0.021227      0.012311
      0.12606    -12.94852      6.09149        -0.000425     -0.013803     -0.000253
     -0.00000     -9.31994      0.00000        -0.000404     -0.014069      0.000519
      4.35678     -5.45633     -2.01186        -0.000516      0.002578      0.008669
      4.48284    -16.34208      4.07963         0.003529      0.000295      0.006475
     -1.38265     -5.45633      4.06519         0.003238     -0.000160      0.006500
      4.48284     -9.08491      4.07963        -0.003805      0.001746      0.003824
      1.50871    -12.68659      2.02631        -0.003306      0.000453     -0.006556
      7.37419    -16.31518      2.04075        -0.003094      0.000403     -0.006548
      1.50871     -5.42942      2.02631         0.002510      0.008782     -0.019422
      1.63476    -16.31518      8.11780        -0.005287      0.002729     -0.012768
      7.37420    -12.71350      2.04075        -0.002869     -0.000413     -0.006166
      7.24814     -9.08491     -4.05074        -0.001921     -0.003230     -0.009233
      1.63477    -12.71350      8.11780        -0.003148     -0.000477     -0.006247
      1.50871     -9.08491      2.02631        -0.003561     -0.000449     -0.006257
      4.48284    -12.68659      4.07963         0.001915      0.001015      0.002245
      4.35678     -9.05801     -2.01186         0.003077      0.000372      0.006351
     -1.25659    -12.68659     10.15668         0.003556      0.000129      0.006615
     -1.38265     -9.05801      4.06519         0.004016      0.000496      0.005785
      1.31142    -10.88575      4.98523         0.003190      0.000111     -0.006770
      1.18536     -7.25716     -1.10627         0.006691      0.005917     -0.007615
      7.05085    -10.88575     -1.09182         0.003269      0.000263     -0.006385
     -4.55407     -7.25716      4.97078         0.001333      0.006357     -0.005461
     10.54562    -14.51434      1.13516        -0.003290      0.003585      0.007964
     -1.05930    -10.88576      7.19776        -0.006184      0.000139      0.004530
      4.80619    -14.51434      7.21221        -0.004046      0.001731      0.006453
      4.68013    -10.88576      1.12071        -0.005418      0.000270     -0.000203
      1.65400     -3.61565     -0.94804         0.136816     -0.074949      0.082070
      1.79074    -14.51434      5.15433        -0.011931     -0.000085     -0.004217
      1.66468    -10.88575     -0.93716        -0.012224      0.000338     -0.004059
      1.79074     -7.25717      5.15433        -0.011912     -0.000046     -0.004149
      4.20081    -14.51434      0.95161         0.012238      0.000246      0.004138
      4.32687    -10.88575      7.04310         0.011543      0.003863      0.005688
      4.20081     -7.25717      0.95161         0.012631     -0.000203      0.004196
      4.32687    -18.14292      7.04310         0.012372      0.000378      0.003894
 -----------------------------------------------------------------------------------
    total drift:                                0.000078     -0.000352     -0.000106
```

## Frequencies at the wave vectors that the supercell holds, in THz

(0.500, 0.500, 0.500): 1.99 2.55 2.65 2.69 2.91 3.30 3.31 3.51 3.65 3.77 3.93 4.09 4.42 4.54 4.56 4.73 4.81 4.83 4.85 5.31 5.31 5.72 5.80 5.95 6.11 6.47 6.50 6.62 6.81 7.09 7.44 7.52 7.71 7.92 7.93 8.00 8.29 9.28 9.63

(0.250, −0.250, 0.250): 2.15 2.40 2.45 2.97 2.97 2.99 3.15 3.69 3.89 4.04 4.17 4.23 4.34 4.36 4.60 4.83 4.94 4.99 5.06 5.16 5.18 5.36 5.59 5.73 6.21 6.47 6.56 6.63 6.92 6.97 7.30 7.38 7.46 7.55 7.99 8.22 8.60 9.34 9.69
